# A comparison of methods: MnAg2B12O21 (part 1 of 2)

The nominal charges in MnAg2B12O21 are Mn +2, Ag +2, B +3 and O -2.

VASP's OUTCAR for polymorph S1, relaxed in r2SCAN+D3(BJ)
  FREE ENERGIE OF THE ION-ELECTRON SYSTEM (eV)
  ---------------------------------------------------
  free  energy   TOTEN  =      -353.04230734 eV
  energy  without entropy=     -353.04230734  energy(sigma->0) =     -353.04230734
 Edisp (eV)   -2.11950
  in kB      -3.80946    -3.80946    -4.06114    -0.00007     0.00000    -0.00000
  external pressure =       -3.89 kB  Pullay stress =        0.00 kB
 VOLUME and BASIS-vectors are now :
 -----------------------------------------------------------------------------
  energy-cutoff  :      600.00
  volume of cell :      362.60
      direct lattice vectors                 reciprocal lattice vectors
     0.000000000  0.000000000  4.757191016     0.000000000 -0.000000000  0.210208082
     9.381580609  0.000000000  0.000000000     0.106591846  0.061540831 -0.000000000
    -4.690790305  8.124687135  0.000000000    -0.000000000  0.123081663  0.000000000
  length of vectors
     4.757191016  9.381580609  9.381580609     0.210208082  0.123081663  0.123081663

VASP's OUTCAR for polymorph S1, relaxed in r2SCAN+D4
  FREE ENERGIE OF THE ION-ELECTRON SYSTEM (eV)
  ---------------------------------------------------
  free  energy   TOTEN  =      -353.16375717 eV
  energy  without entropy=     -353.16375717  energy(sigma->0) =     -353.16375717
  Edisp (eV):   -2.23671
  in kB      -3.74501    -3.74501    -3.92320    -0.00008    -0.00000     0.00000
  external pressure =       -3.80 kB  Pullay stress =        0.00 kB
 VOLUME and BASIS-vectors are now :
 -----------------------------------------------------------------------------
  energy-cutoff  :      600.00
  volume of cell :      363.20
      direct lattice vectors                 reciprocal lattice vectors
     0.000000000  0.000000000  4.756204106     0.000000000 -0.000000000  0.210251700
     9.390255916  0.000000000  0.000000000     0.106493370  0.061483976 -0.000000000
    -4.695127958  8.132200171  0.000000000    -0.000000000  0.122967952  0.000000000
  length of vectors
     4.756204106  9.390255916  9.390255916     0.210251700  0.122967952  0.122967952

VASP's OUTCAR for polymorph S1, relaxed in r2SCAN+rVV10
  FREE ENERGIE OF THE ION-ELECTRON SYSTEM (eV)
  ---------------------------------------------------
  free  energy   TOTEN  =      -344.79762822 eV
  energy  without entropy=     -344.79762822  energy(sigma->0) =     -344.79762822
  in kB      -3.66402    -3.66402    -4.26231    -0.00004     0.00000     0.00000
  external pressure =       -3.86 kB  Pullay stress =        0.00 kB
 VOLUME and BASIS-vectors are now :
 -----------------------------------------------------------------------------
  energy-cutoff  :      600.00
  volume of cell :      360.88
      direct lattice vectors                 reciprocal lattice vectors
     0.000000000  0.000000000  4.756984005     0.000000000 -0.000000000  0.210217230
     9.359470421  0.000000000  0.000000000     0.106843652  0.061686211 -0.000000000
    -4.679735210  8.105539151  0.000000000    -0.000000000  0.123372422  0.000000000
  length of vectors
     4.756984005  9.359470421  9.359470421     0.210217230  0.123372422  0.123372422

VASP's OUTCAR for polymorph S2, relaxed in r2SCAN+D3(BJ)
  FREE ENERGIE OF THE ION-ELECTRON SYSTEM (eV)
  ---------------------------------------------------
  free  energy   TOTEN  =      -352.81870413 eV
  energy  without entropy=     -352.81870413  energy(sigma->0) =     -352.81870413
 Edisp (eV)   -2.15873
  in kB      -4.72127    -4.98582    -5.11147    -0.16371    -0.06261    -0.18905
  external pressure =       -4.94 kB  Pullay stress =        0.00 kB
 VOLUME and BASIS-vectors are now :
 -----------------------------------------------------------------------------
  energy-cutoff  :      600.00
  volume of cell :      357.63
      direct lattice vectors                 reciprocal lattice vectors
     4.684125118 -0.006564433  0.001103881     0.213482704 -0.002847502  0.001460530
     0.123899898  9.291650109  0.005137357     0.000165209  0.107654949 -0.060845474
     0.005730702  4.645443096  8.219278368    -0.000028775 -0.000066906  0.121703017
  length of vectors
     4.684129848  9.292477567  9.441224036     0.213506689  0.123659965  0.121703039

VASP's OUTCAR for polymorph S2, relaxed in r2SCAN+D4
  FREE ENERGIE OF THE ION-ELECTRON SYSTEM (eV)
  ---------------------------------------------------
  free  energy   TOTEN  =      -352.94149226 eV
  energy  without entropy=     -352.94149226  energy(sigma->0) =     -352.94149226
  Edisp (eV):   -2.27893
  in kB      -4.81535    -4.90762    -5.05325    -0.18534    -0.07576    -0.18132
  external pressure =       -4.93 kB  Pullay stress =        0.00 kB
 VOLUME and BASIS-vectors are now :
 -----------------------------------------------------------------------------
  energy-cutoff  :      600.00
  volume of cell :      358.18
      direct lattice vectors                 reciprocal lattice vectors
     4.684329290 -0.006590443  0.001538382     0.213473259 -0.002844670  0.001439164
     0.123854201  9.296752113  0.004607595     0.000171334  0.107592289 -0.060781481
     0.006468766  4.647511862  8.226807464    -0.000040015 -0.000059727  0.121587608
  length of vectors
     4.684334178  9.297578230  9.448797246     0.213497062  0.123573939  0.121587629

VASP's OUTCAR for polymorph S2, relaxed in r2SCAN+rVV10
  FREE ENERGIE OF THE ION-ELECTRON SYSTEM (eV)
  ---------------------------------------------------
  free  energy   TOTEN  =      -344.59336145 eV
  energy  without entropy=     -344.59336145  energy(sigma->0) =     -344.59336145
  in kB      -2.73172    -2.48939    -2.66294    -0.05391    -0.03262     0.09873
  external pressure =       -2.63 kB  Pullay stress =        0.00 kB
 VOLUME and BASIS-vectors are now :
 -----------------------------------------------------------------------------
  energy-cutoff  :      600.00
  volume of cell :      354.68
      direct lattice vectors                 reciprocal lattice vectors
     4.666606086 -0.004319222  0.002959392     0.214290187  0.002955998  0.001647354
    -0.127845672  9.269775624 -0.003256670     0.000061260  0.107899709  0.060878828
     0.000783391 -4.627057697  8.200849875    -0.000077305  0.000041782  0.121962163
  length of vectors
     4.666609023  9.270657757  9.416135206     0.214316906  0.123889397  0.121962194

VASP's OUTCAR for polymorph S3, relaxed in r2SCAN+D3(BJ)
  FREE ENERGIE OF THE ION-ELECTRON SYSTEM (eV)
  ---------------------------------------------------
  free  energy   TOTEN  =      -353.03311444 eV
  energy  without entropy=     -353.03311444  energy(sigma->0) =     -353.03311444
 Edisp (eV)   -2.06527
  in kB      -4.17385    -4.49294    -4.58490     0.22581    -0.12530     0.21114
  external pressure =       -4.42 kB  Pullay stress =        0.00 kB
 VOLUME and BASIS-vectors are now :
 -----------------------------------------------------------------------------
  energy-cutoff  :      600.00
  volume of cell :      376.20
      direct lattice vectors                 reciprocal lattice vectors
     7.190789147  0.028503362  0.013354975     0.139386169 -0.061148934 -0.041452818
     3.031177838  6.915017820 -0.008243186    -0.000555079  0.144843869 -0.010264351
     2.494889463  0.546886820  7.582392545    -0.000246106  0.000265169  0.131946346
  length of vectors
     7.190858040  7.550203871  8.001014644     0.157753074  0.145208165  0.131946842

VASP's OUTCAR for polymorph S3, relaxed in r2SCAN+D4
  FREE ENERGIE OF THE ION-ELECTRON SYSTEM (eV)
  ---------------------------------------------------
  free  energy   TOTEN  =      -353.21269488 eV
  energy  without entropy=     -353.21269488  energy(sigma->0) =     -353.21269488
  Edisp (eV):   -2.24199
  in kB      -4.07502    -4.42659    -4.48155     0.27084    -0.12375     0.17138
  external pressure =       -4.33 kB  Pullay stress =        0.00 kB
 VOLUME and BASIS-vectors are now :
 -----------------------------------------------------------------------------
  energy-cutoff  :      600.00
  volume of cell :      376.80
      direct lattice vectors                 reciprocal lattice vectors
     7.192442936  0.031318559  0.012081633     0.139370622 -0.061140992 -0.041417841
     3.034582352  6.923476043 -0.009091839    -0.000612814  0.144691249 -0.010254808
     2.494324521  0.548090855  7.584285721    -0.000222750  0.000270849  0.131905257
  length of vectors
     7.192521269  7.559318305  8.002715058     0.157727070  0.145055487  0.131905724

VASP's OUTCAR for polymorph S3, relaxed in r2SCAN+rVV10
  FREE ENERGIE OF THE ION-ELECTRON SYSTEM (eV)
  ---------------------------------------------------
  free  energy   TOTEN  =      -344.76540696 eV
  energy  without entropy=     -344.76540696  energy(sigma->0) =     -344.76540696
  in kB      -4.03601    -4.15349    -3.97975     0.07611    -0.07702     0.03844
  external pressure =       -4.06 kB  Pullay stress =        0.00 kB
 VOLUME and BASIS-vectors are now :
 -----------------------------------------------------------------------------
  energy-cutoff  :      600.00
  volume of cell :      372.13
      direct lattice vectors                 reciprocal lattice vectors
     7.136646160 -0.084553848 -0.029437616     0.139212173 -0.062184798 -0.041919641
     3.062718363  6.844020019  0.018456151     0.001681659  0.145387125 -0.009906954
     2.497233792  0.486997646  7.570711091     0.000537207 -0.000596227  0.131949142
  length of vectors
     7.137207741  7.498079382  7.986802223     0.158127274  0.145733977  0.131951582

VASP's OUTCAR for polymorph S5, relaxed in r2SCAN+D3(BJ)
  FREE ENERGIE OF THE ION-ELECTRON SYSTEM (eV)
  ---------------------------------------------------
  free  energy   TOTEN  =      -352.83676015 eV
  energy  without entropy=     -352.83676015  energy(sigma->0) =     -352.83676015
 Edisp (eV)   -1.94026
  in kB      -4.01236    -3.86532    -3.93938     0.14068    -0.07797     0.01124
  external pressure =       -3.94 kB  Pullay stress =        0.00 kB
 VOLUME and BASIS-vectors are now :
 -----------------------------------------------------------------------------
  energy-cutoff  :      600.00
  volume of cell :      398.74
      direct lattice vectors                 reciprocal lattice vectors
     7.383813728  0.001684644 -0.003048144     0.135425099 -0.068172506 -0.052865437
     3.532300685  7.020979795 -0.005213583    -0.000032416  0.142446722  0.000201972
     2.997196439 -0.010222971  7.691084576     0.000053650  0.000069543  0.129999859
  length of vectors
     7.383814550  7.859474066  8.254457763     0.160568373  0.142446869  0.129999889

VASP's OUTCAR for polymorph S5, relaxed in r2SCAN+D4
  FREE ENERGIE OF THE ION-ELECTRON SYSTEM (eV)
  ---------------------------------------------------
  free  energy   TOTEN  =      -353.01534561 eV
  energy  without entropy=     -353.01534561  energy(sigma->0) =     -353.01534561
  Edisp (eV):   -2.11691
  in kB      -4.15031    -3.98930    -4.03755     0.16075    -0.08038     0.01355
  external pressure =       -4.06 kB  Pullay stress =        0.00 kB
 VOLUME and BASIS-vectors are now :
 -----------------------------------------------------------------------------
  energy-cutoff  :      600.00
  volume of cell :      399.23
      direct lattice vectors                 reciprocal lattice vectors
     7.383612025  0.001266728 -0.003971253     0.135418343 -0.068123949 -0.052826845
     3.531806851  7.025679136 -0.006541713    -0.000024303  0.142347416  0.000219818
     2.996150706 -0.011371529  7.695111035     0.000069865  0.000085854  0.129925565
  length of vectors
     7.383613202  7.863451517  8.257831568     0.160529361  0.142347588  0.129925612

VASP's OUTCAR for polymorph S5, relaxed in r2SCAN+rVV10
  FREE ENERGIE OF THE ION-ELECTRON SYSTEM (eV)
  ---------------------------------------------------
  free  energy   TOTEN  =      -344.50494854 eV
  energy  without entropy=     -344.50494854  energy(sigma->0) =     -344.50494854
  in kB      -3.67517    -3.60933    -3.51719     0.03260    -0.04028     0.09316
  external pressure =       -3.60 kB  Pullay stress =        0.00 kB
 VOLUME and BASIS-vectors are now :
 -----------------------------------------------------------------------------
  energy-cutoff  :      600.00
  volume of cell :      396.68
      direct lattice vectors                 reciprocal lattice vectors
     7.364431323 -0.004458768  0.007653456     0.135801328 -0.068318238 -0.052808237
     3.525664476  7.000520146  0.009974112     0.000086195  0.142802756  0.000254357
     2.984503552 -0.015507577  7.694992687    -0.000135180 -0.000117149  0.130006833
  length of vectors
     7.364436650  7.838219938  8.253509217     0.160928842  0.142803008  0.130006956

VASP's OUTCAR for polymorph S7, relaxed in r2SCAN+D3(BJ)
  FREE ENERGIE OF THE ION-ELECTRON SYSTEM (eV)
  ---------------------------------------------------
  free  energy   TOTEN  =      -352.66227736 eV
  energy  without entropy=     -352.66227736  energy(sigma->0) =     -352.66227736
 Edisp (eV)   -2.17033
  in kB      -4.32820    -4.80417    -4.70676    -0.02567    -0.04008     0.03130
  external pressure =       -4.61 kB  Pullay stress =        0.00 kB
 VOLUME and BASIS-vectors are now :
 -----------------------------------------------------------------------------
  energy-cutoff  :      600.00
  volume of cell :      357.01
      direct lattice vectors                 reciprocal lattice vectors
     4.659571945  0.001658457 -0.003343251     0.214609530 -0.002443284 -0.004638840
     0.106628706  9.361660312  0.002228771    -0.000081602  0.106834048 -0.060735153
     0.229908910  4.653563527  8.185379345     0.000087678 -0.000030087  0.122183690
  length of vectors
     4.659573440  9.362267804  9.418542702     0.214673563  0.122891331  0.122183726

VASP's OUTCAR for polymorph S7, relaxed in r2SCAN+D4
  FREE ENERGIE OF THE ION-ELECTRON SYSTEM (eV)
  ---------------------------------------------------
  free  energy   TOTEN  =      -352.83367009 eV
  energy  without entropy=     -352.83367009  energy(sigma->0) =     -352.83367009
  Edisp (eV):   -2.34071
  in kB      -4.13201    -4.78065    -4.62163     0.02695     0.13289     0.00493
  external pressure =       -4.51 kB  Pullay stress =        0.00 kB
 VOLUME and BASIS-vectors are now :
 -----------------------------------------------------------------------------
  energy-cutoff  :      600.00
  volume of cell :      357.38
      direct lattice vectors                 reciprocal lattice vectors
     4.656613802  0.002780336  0.002950392     0.214752538 -0.002364196 -0.004426376
     0.103251909  9.363805677  0.008073344    -0.000025448  0.106846648 -0.060523004
     0.220160094  4.645132341  8.200373169    -0.000077240 -0.000104341  0.122006848
  length of vectors
     4.656615567  9.364378403  9.427186486     0.214811161  0.122797561  0.122006917

VASP's OUTCAR for polymorph S7, relaxed in r2SCAN+rVV10
  FREE ENERGIE OF THE ION-ELECTRON SYSTEM (eV)
  ---------------------------------------------------
  free  energy   TOTEN  =      -344.43904318 eV
  energy  without entropy=     -344.43904318  energy(sigma->0) =     -344.43904318
  in kB      -4.09403    -4.19437    -3.62210     0.24539     0.01130     0.10050
  external pressure =       -3.97 kB  Pullay stress =        0.00 kB
 VOLUME and BASIS-vectors are now :
 -----------------------------------------------------------------------------
  energy-cutoff  :      600.00
  volume of cell :      354.82
      direct lattice vectors                 reciprocal lattice vectors
     4.649825125  0.006006592  0.001495254     0.215066067 -0.002083783 -0.004738530
     0.091008137  9.339956514  0.023281406    -0.000119034  0.107218963 -0.060547143
     0.225039425  4.620596120  8.181868116    -0.000038965 -0.000304709  0.122394628
  length of vectors
     4.649829245  9.340428908  9.399123210     0.215128355  0.123133573  0.122395014

VASP's OUTCAR for polymorph F1, relaxed in r2SCAN+D3(BJ)
  FREE ENERGIE OF THE ION-ELECTRON SYSTEM (eV)
  ---------------------------------------------------
  free  energy   TOTEN  =      -352.59102644 eV
  energy  without entropy=     -352.59102644  energy(sigma->0) =     -352.59102644
 Edisp (eV)   -2.16282
  in kB      -3.83300    -3.75725    -3.72593    -0.05393    -0.01999     0.09597
  external pressure =       -3.77 kB  Pullay stress =        0.00 kB
 VOLUME and BASIS-vectors are now :
 -----------------------------------------------------------------------------
  energy-cutoff  :      600.00
  volume of cell :      372.24
      direct lattice vectors                 reciprocal lattice vectors
     6.768642770 -0.002581818 -0.003428451     0.147729232 -0.004331809 -0.018206411
     0.208480085  7.164862129 -0.013084019     0.000024297  0.139465126 -0.057056998
     1.037191854  3.137478425  7.669419005     0.000066081  0.000235991  0.130282495
  length of vectors
     6.768644131  7.167906561  8.351019440     0.148909919  0.150685178  0.130282726

VASP's OUTCAR for polymorph F1, relaxed in r2SCAN+D4
  FREE ENERGIE OF THE ION-ELECTRON SYSTEM (eV)
  ---------------------------------------------------
  free  energy   TOTEN  =      -352.68361776 eV
  energy  without entropy=     -352.68361776  energy(sigma->0) =     -352.68361776
  Edisp (eV):   -2.24899
  in kB      -3.90931    -3.94569    -3.84183    -0.08112     0.04866     0.05407
  external pressure =       -3.90 kB  Pullay stress =        0.00 kB
 VOLUME and BASIS-vectors are now :
 -----------------------------------------------------------------------------
  energy-cutoff  :      600.00
  volume of cell :      373.38
      direct lattice vectors                 reciprocal lattice vectors
     6.775702286  0.000004487 -0.005113096     0.147572474 -0.004397060 -0.018163113
     0.211428429  7.175138506 -0.019187256    -0.000043035  0.139219224 -0.056906618
     1.037567305  3.135852384  7.670923010     0.000098258  0.000345298  0.130207962
  length of vectors
     6.775704216  7.178278534  8.351836679     0.148751027  0.150400656  0.130208456

VASP's OUTCAR for polymorph F1, relaxed in r2SCAN+rVV10
  FREE ENERGIE OF THE ION-ELECTRON SYSTEM (eV)
  ---------------------------------------------------
  free  energy   TOTEN  =      -344.27119469 eV
  energy  without entropy=     -344.27119469  energy(sigma->0) =     -344.27119469
  in kB      -4.00267    -3.93080    -4.05022    -0.09337    -0.01164     0.01050
  external pressure =       -3.99 kB  Pullay stress =        0.00 kB
 VOLUME and BASIS-vectors are now :
 -----------------------------------------------------------------------------
  energy-cutoff  :      600.00
  volume of cell :      370.11
      direct lattice vectors                 reciprocal lattice vectors
     6.762100604  0.008682899 -0.016713395     0.147842256 -0.004143671 -0.018653847
     0.201879690  7.133018364  0.015517716    -0.000321097  0.140326221 -0.057011382
     1.056249174  3.121780373  7.677913851     0.000322474 -0.000292631  0.130318331
  length of vectors
     6.762126833  7.135891479  8.355329803     0.149072025  0.151465670  0.130319058

VASP's OUTCAR for polymorph S11, relaxed in r2SCAN+D3(BJ)
  FREE ENERGIE OF THE ION-ELECTRON SYSTEM (eV)
  ---------------------------------------------------
  free  energy   TOTEN  =      -352.78493221 eV
  energy  without entropy=     -352.78493221  energy(sigma->0) =     -352.78493221
 Edisp (eV)   -2.04304
  in kB      -4.80388    -4.16240    -4.59399    -0.10436     0.25119    -0.29277
  external pressure =       -4.52 kB  Pullay stress =        0.00 kB
 VOLUME and BASIS-vectors are now :
 -----------------------------------------------------------------------------
  energy-cutoff  :      600.00
  volume of cell :      381.52
      direct lattice vectors                 reciprocal lattice vectors
     6.276964897 -0.013957519 -0.019205828     0.159189068 -0.021727488 -0.024604409
     1.080735034  7.881126689  0.032681826     0.000138388  0.127061797 -0.047111171
     1.583246443  2.859908146  7.718003267     0.000395547 -0.000592110  0.129705456
  length of vectors
     6.277009797  7.954949038  8.381725260     0.162538057  0.135514508  0.129707410

VASP's OUTCAR for polymorph S11, relaxed in r2SCAN+D4
  FREE ENERGIE OF THE ION-ELECTRON SYSTEM (eV)
  ---------------------------------------------------
  free  energy   TOTEN  =      -352.96378917 eV
  energy  without entropy=     -352.96378917  energy(sigma->0) =     -352.96378917
  Edisp (eV):   -2.22096
  in kB      -5.01961    -4.59850    -4.80004    -0.21890     0.25915    -0.34388
  external pressure =       -4.81 kB  Pullay stress =        0.00 kB
 VOLUME and BASIS-vectors are now :
 -----------------------------------------------------------------------------
  energy-cutoff  :      600.00
  volume of cell :      381.91
      direct lattice vectors                 reciprocal lattice vectors
     6.280913650 -0.015437860 -0.018931404     0.159085086 -0.021684875 -0.024591245
     1.079578397  7.879902167  0.035383516     0.000170332  0.127093417 -0.047128707
     1.583934654  2.861786604  7.723191558     0.000389176 -0.000635429  0.129635789
  length of vectors
     6.280961153  7.953590363  8.387273657     0.162428531  0.135550289  0.129637931

VASP's OUTCAR for polymorph S11, relaxed in r2SCAN+rVV10
  FREE ENERGIE OF THE ION-ELECTRON SYSTEM (eV)
  ---------------------------------------------------
  free  energy   TOTEN  =      -344.50566785 eV
  energy  without entropy=     -344.50566785  energy(sigma->0) =     -344.50566785
  in kB      -4.72345    -4.79233    -4.95510    -0.01347     0.07539    -0.09066
  external pressure =       -4.82 kB  Pullay stress =        0.00 kB
 VOLUME and BASIS-vectors are now :
 -----------------------------------------------------------------------------
  energy-cutoff  :      600.00
  volume of cell :      377.54
      direct lattice vectors                 reciprocal lattice vectors
     6.273323175  0.043492853  0.023653463     0.159646077 -0.021428728 -0.024496967
     1.043461278  7.836570588 -0.054832907    -0.000703442  0.127367225 -0.047631389
     1.563318857  2.877390720  7.671108837    -0.000497289  0.000976492  0.130094318
  length of vectors
     6.273518532  7.905925415  8.340818545     0.162929929  0.135984021  0.130098933

VASP's OUTCAR for polymorph S38, relaxed in r2SCAN+D3(BJ)
  FREE ENERGIE OF THE ION-ELECTRON SYSTEM (eV)
  ---------------------------------------------------
  free  energy   TOTEN  =      -352.07001641 eV
  energy  without entropy=     -352.07001641  energy(sigma->0) =     -352.07001641
 Edisp (eV)   -2.11785
  in kB      -4.02418    -4.26862    -4.09068    -0.00000    -0.00000     0.09745
  external pressure =       -4.13 kB  Pullay stress =        0.00 kB
 VOLUME and BASIS-vectors are now :
 -----------------------------------------------------------------------------
  energy-cutoff  :      600.00
  volume of cell :      367.42
      direct lattice vectors                 reciprocal lattice vectors
     0.068813606  0.000000000 -4.699479925    -0.000058413  0.000000000 -0.212790359
    -9.409945358  0.000000000  0.002583122    -0.106270970 -0.060179098 -0.001556106
    -4.704972679  8.308532670  0.001291561     0.000000000  0.120358196  0.000000000
  length of vectors
     4.699983710  9.409945713  9.548218929     0.212790367  0.122137072  0.120358196

VASP's OUTCAR for polymorph S38, relaxed in r2SCAN+D4
  FREE ENERGIE OF THE ION-ELECTRON SYSTEM (eV)
  ---------------------------------------------------
  free  energy   TOTEN  =      -352.24057462 eV
  energy  without entropy=     -352.24057462  energy(sigma->0) =     -352.24057462
  Edisp (eV):   -2.28522
  in kB      -4.57089    -4.13663    -4.38255     0.00000     0.00000    -0.12337
  external pressure =       -4.36 kB  Pullay stress =        0.00 kB
 VOLUME and BASIS-vectors are now :
 -----------------------------------------------------------------------------
  energy-cutoff  :      600.00
  volume of cell :      367.98
      direct lattice vectors                 reciprocal lattice vectors
     0.068775221 -0.000000000 -4.702098190    -0.000053401 -0.000000000 -0.212671797
    -9.419723748  0.000000000  0.002365260    -0.106160616 -0.060183315 -0.001552758
    -4.709861874  8.307950418  0.001182630     0.000000000  0.120366631  0.000000000
  length of vectors
     4.702601133  9.419724045  9.550122534     0.212671804  0.122043102  0.120366631

VASP's OUTCAR for polymorph S38, relaxed in r2SCAN+rVV10
  FREE ENERGIE OF THE ION-ELECTRON SYSTEM (eV)
  ---------------------------------------------------
  free  energy   TOTEN  =      -343.79698155 eV
  energy  without entropy=     -343.79698155  energy(sigma->0) =     -343.79698155
  in kB      -4.28380    -3.99609    -3.81284     0.00000     0.00000     0.01682
  external pressure =       -4.03 kB  Pullay stress =        0.00 kB
 VOLUME and BASIS-vectors are now :
 -----------------------------------------------------------------------------
  energy-cutoff  :      600.00
  volume of cell :      365.41
      direct lattice vectors                 reciprocal lattice vectors
    -0.029386644  0.000000000 -4.681766078     0.001735356 -0.000000000 -0.213605503
    -9.394820125  0.000000000 -0.076324594    -0.106447062 -0.060182591  0.000668150
    -4.697410063  8.308050376 -0.038162297     0.000000000  0.120365183 -0.000000000
  length of vectors
     4.681858305  9.395130155  9.544151020     0.213612552  0.122283963  0.120365183
